# Phonons of YVO4 in DFT: Y2V4Cu3O16

Calculated with VASP (r²SCAN+rVV10) and phonopy.

## The displacements

| Run | Atom | Displacement (Å) | Energy above the undisplaced cell (meV) | Restoring force over displacement (eV/Å²) | Electronic steps |
| --- | --- | --- | --- | --- | --- |
| 1 | O 1 | −0.0141 0.0141 0.0000 | 3.89 | 15.401 | 13 |
| 2 | O 1 | −0.0141 −0.0141 0.0000 | 3.55 | 15.419 | 13 |
| 3 | O 1 | 0.0067 −0.0067 0.0176 | 2.31 | 7.896 | 13 |
| 4 | V 49 | −0.0048 −0.0145 0.0128 | 11.14 | 51.084 | 13 |
| 5 | Y 61 | −0.0048 −0.0145 0.0128 | 3.47 | 13.215 | 13 |
| 6 | O 1 | 0.0141 −0.0141 0.0000 | 3.89 | 15.288 | 13 |
| 7 | O 1 | 0.0141 0.0141 0.0000 | 4.25 | 15.294 | 13 |
| 8 | O 1 | −0.0067 0.0067 −0.0176 | 2.56 | 8.235 | 13 |
| 9 | V 49 | 0.0048 0.0145 −0.0128 | 11.54 | 54.081 | 13 |
| 10 | Y 61 | 0.0048 0.0145 −0.0128 | 3.49 | 13.300 | 14 |

## The run that the report quotes

```
DAV:   7    -0.947383067316E+03    0.52010E-04   -0.66787E-03  1256   0.490E-01    0.189E-01
DAV:   8    -0.947382756870E+03    0.31045E-03   -0.12207E-03  1328   0.383E-01    0.827E-02
DAV:   9    -0.947382893895E+03   -0.13702E-03   -0.58135E-04  1396   0.123E-01    0.221E-01
DAV:  10    -0.947382809727E+03    0.84168E-04   -0.17106E-04  1360   0.600E-02    0.180E-01
DAV:  11    -0.947382740020E+03    0.69707E-04   -0.38686E-04  1208   0.639E-02    0.417E-02
DAV:  12    -0.947382745769E+03   -0.57491E-05   -0.66698E-05  1224   0.360E-02    0.264E-02
DAV:  13    -0.947382745425E+03    0.34385E-06   -0.80442E-06   712   0.187E-02
   1 F= -.94738275E+03 E0= -.94738275E+03  d E =-.829904E-12
```

```
  FREE ENERGIE OF THE ION-ELECTRON SYSTEM (eV)
  ---------------------------------------------------
  free  energy   TOTEN  =      -947.38274542 eV

  energy  without entropy=     -947.38274542  energy(sigma->0) =     -947.38274542
 POSITION                                       TOTAL-FORCE (eV/Angst)
 -----------------------------------------------------------------------------------
     -9.34805     -0.00000      0.47944        -0.017687     -0.012431      0.009320
     -5.79482     -3.55323      3.61786        -0.015447     -0.022506     -0.006699
     -2.24159     -7.10647      6.75628        -0.016585     -0.012528      0.012401
     -2.24159      0.00000      6.75628        -0.023747     -0.011261      0.021919
     -2.24159     -0.00000      0.47944         0.006087     -0.005909      0.005047
     -5.79482      3.55323      3.61786        -0.005999     -0.015956      0.001284
     -7.10647     -5.79482      2.04865         0.004752      0.410769     -0.339578
    -10.65970     -2.24159      5.18707        -0.008854     -0.015028      0.007941
     -7.10647     -5.79482      8.32549        -0.011638     -0.010890      0.011204
      0.00000     -5.79482      8.32549        -0.012541     -0.016787      0.010463
     -7.10647      1.31165      2.04865        -0.012635     -0.016065      0.005871
     -3.55323     -2.24159      5.18707        -0.016720     -0.021841      0.010008
     -7.10647     -1.31165      8.32549         0.011042      0.012268      0.008065
     -7.10647     -1.31165      2.04865         0.011653     -0.000661      0.000719
     -3.55323     -4.86488      5.18707         0.012008      0.013791      0.006488
     -3.55323      2.24159      5.18707         0.010762      0.023238      0.011204
     -0.00000     -1.31165      8.32549         0.013137      0.015791      0.014247
     -0.00000     -1.31165      2.04865         0.029926      0.166133      0.008787
    -11.97135      0.00000      0.47944        -0.005884      0.018698      0.009309
     -8.41811     -3.55323      3.61786         0.016613      0.003640     -0.005938
     -4.86488     -7.10647      6.75628         0.027838      0.012808      0.018692
     -4.86488     -0.00000      6.75628         0.008466      0.011691      0.008325
     -4.86488     -0.00000      0.47944         0.012914      0.011283      0.006481
     -1.31165     -3.55323      3.61786         0.007442      0.006533      0.001683
    -10.65970      1.31165      2.65897        -0.014760     -0.014477     -0.013683
     -7.10647     -2.24159      5.79739        -0.012614     -0.017446     -0.010316
     -3.55323     -5.79482      8.93581        -0.012280     -0.017829     -0.001976
     -3.55323      1.31165      8.93581        -0.011475     -0.003064     -0.004346
     -3.55323      1.31165      2.65897        -0.014103     -0.011126     -0.015840
      0.00000     -2.24159      5.79739        -0.009735     -0.031137      0.002039
     -5.79482     -7.10647      4.22818        -0.043656      0.044338     -0.111768
     -9.34805     -3.55323      7.36660        -0.009251     -0.011098      0.000836
     -9.34805     -3.55323      1.08977         0.003583     -0.016038      0.001952
     -9.34805      3.55323      1.08977        -0.018164     -0.012843     -0.010063
     -5.79482     -0.00000      4.22818        -0.021430     -0.013393     -0.010934
     -2.24159     -3.55323      7.36660        -0.013657     -0.013311     -0.003608
     -4.86488     -3.55323      1.08977        -0.002338      0.006846      0.000957
     -8.41811     -0.00000      4.22818         0.014950      0.010678     -0.008504
     -4.86488     -3.55323      7.36660         0.008219      0.011504     -0.002894
     -4.86488      3.55323      7.36660         0.015031      0.012492     -0.000560
     -4.86488      3.55323      1.08977         0.016581      0.012611     -0.008388
     -1.31165     -0.00000      4.22818         0.219545      0.069345     -0.216351
    -10.65970     -1.31165      2.65897         0.014850      0.017708     -0.014105
     -7.10647     -4.86488      5.79739         0.014169      0.032201     -0.013473
     -3.55323     -8.41811      8.93581         0.012885     -0.002323      0.018746
     -3.55323     -1.31165      8.93581         0.011835      0.009319     -0.003499
     -3.55323     -1.31165      2.65897         0.004724      0.014514     -0.017137
     -7.10647      2.24159      5.79739         0.011991      0.003505      0.000402
     -7.10162     -7.09192      3.12557        -0.215101     -0.707290      0.802117
     -3.55323      3.55323      6.27684        -0.004871     -0.004563     -0.010550
     -3.55323      3.55323      0.00000        -0.010268     -0.002408     -0.010400
     -3.55323     -3.55323      0.00000         0.010650      0.003236     -0.006955
     -7.10647     -0.00000      3.13842         0.003209      0.008011      0.007660
     -3.55323     -3.55323      6.27684         0.004659      0.004719     -0.007253
    -10.65970      0.00000      1.56921         0.019639     -0.005598      0.011142
     -7.10647     -3.55323      4.70763        -0.001861      0.003360      0.031793
     -3.55323     -7.10647      7.84605        -0.005116      0.010070     -0.021370
     -3.55323     -0.00000      7.84605         0.006978     -0.001895     -0.011439
     -3.55323      0.00000      1.56921        -0.008118     -0.005650      0.020833
      0.00000     -3.55323      4.70763        -0.002194      0.030647      0.000298
      0.00000      0.00000      0.00000        -0.006880     -0.049823     -0.085833
     -3.55323      3.55323      3.13842        -0.013075     -0.001321      0.005703
     -0.00000      0.00000      6.27684        -0.019032     -0.017210     -0.084810
     -7.10647      0.00000      6.27684         0.004471      0.007209     -0.002799
     -7.10647      0.00000      0.00000         0.002914      0.005641     -0.002854
     -3.55323     -3.55323      3.13842         0.015669      0.008927      0.007545
     -7.10647     -3.55323      1.56921        -0.000809      0.080254     -0.020505
     -3.55323     -7.10647      4.70763        -0.022266      0.000015     -0.001424
     -7.10647     -3.55323      7.84605         0.002540     -0.001890     -0.004901
      0.00000     -3.55323      7.84605        -0.002148      0.002823     -0.011741
     -7.10647      3.55323      1.56921         0.000452      0.008013      0.009850
     -3.55323     -0.00000      4.70763         0.050759     -0.001037     -0.008836
 -----------------------------------------------------------------------------------
    total drift:                                0.000215      0.001012     -0.000937
```

## Frequencies at the wave vectors that the supercell holds, in THz

(0.333, 0.333, −0.333): 2.49 2.51 3.37 3.37 3.83 4.40 4.61 4.64 6.04 6.41 6.50 6.51 7.24 7.60 8.18 8.22 8.39 8.70 8.70 9.12 9.37 9.43 10.40 10.46 11.82 12.62 13.83 15.73 24.11 24.11 24.80 25.73 25.73 27.10 27.33 29.07

(0.000, 0.000, 0.500): 2.95 2.95 4.13 4.13 5.02 5.02 5.03 5.03 5.16 5.16 6.18 6.18 7.00 7.00 7.72 7.72 8.06 8.06 9.02 9.02 10.19 10.19 10.20 10.20 12.89 12.89 14.29 14.29 24.59 24.59 25.37 25.37 27.02 27.02 27.76 27.76

(0.333, 0.333, 0.167): 3.70 3.70 4.19 4.19 4.55 4.55 4.89 4.89 5.87 5.87 6.11 6.11 7.40 7.40 7.82 7.82 8.16 8.16 8.97 8.97 9.83 9.83 10.96 10.96 12.46 12.46 14.37 14.37 24.27 24.27 24.81 24.81 27.18 27.18 27.99 27.99

Further known sources of error: the electrons' incomplete convergence; the phonons' missing dipole–dipole term.
